# A search for the first reaction for F1-79: BaSrV3PbO9

Its self-consistent runs, the preliminary ones and those for corrections included. Energies and band edges depend on the cutoff and k-points, and different programs and functionals share no zero
| Program | Functional | Cutoff (eV) | Cell | Å³/atom | k-points | Energy (eV) | Pressure (GPa) | Largest force (eV/Å) |
| --- | --- | --- | --- | --- | --- | --- | --- | --- |
| VASP | r2scan+rvv10 (spin) | 500 | V6O10 | 10.182 | 12 | −196.06986 |  | 0.2201 |
| VASP | r2scan+rvv10 (spin) | 600 | V6O10 | 10.033 | 21 | −196.24395 | 0.038 | 0.0096 |
| VASP | r2scan+rvv10 | 500 | V6O10 | 10.033 | 31 | −192.45353 |  | 0.8289 |
| VASP | r2scan+rvv10 (spin) | 500 | V6O10 | 10.033 | 31 | −196.14934 |  | 0.0193 |
| VASP | r2scan+rvv10 (spin) | 500 | V6O10 | 10.033 | 31 | −195.53277 |  | 0.4545 |
| VASP | r2scan+rvv10 (spin) | 500 | V6O10 | 10.033 | 31 | −195.33160 |  | 0.2620 |
| VASP | r2scan+rvv10 (spin) | 500 | V6O10 | 10.033 | 31 | −195.69937 |  | 0.7804 |
| VASP | r2scan+rvv10 (spin) | 500 | V12O20 | 10.033 | 31 | −391.61152 |  | 0.6937 |
| VASP | r2scan+rvv10 (spin) | 500 | V6O10 | 10.033 | 39 | −196.15126 |  | 0.0224 |
| VASP | r2scan+rvv10 (spin) | 500 | V12O20 | 10.033 | 18 | −391.33540 |  | 0.1558 |
| VASP | r2scan+rvv10 (spin) | 600 | V12O20 | 10.060 | 10 | −392.02481 | −0.016 | 0.0286 |
| VASP | r2scan+rvv10 (spin) | 600 | V12O20 | 10.060 | 82 | −392.02475 | 0.001 | 0.0291 |
| VASP | r2scan+rvv10 (spin) | 600 | V6O10 | 10.033 | 93 | −196.24256 | 0.086 | 0.0223 |
| VASP | r2scan+rvv10 (spin) | 500 | Ba3V2O8 | 15.917 | 5 | −201.36574 |  | 0.3913 |
| VASP | r2scan+rvv10 | 600 | Ba3V2O8 | 15.649 | 5 | −201.43694 | −0.060 | 0.0127 |
| VASP | r2scan+rvv10 | 600 | Ba3V2O8 | 15.649 | 16 | −201.43717 | −0.049 | 0.0136 |
| VASP | r2scan+rvv10 (spin) | 500 | V2Pb3O8 | 15.225 | 12 | −271.84943 |  | 0.3354 |
| VASP | r2scan+rvv10 | 600 | V2Pb3O8 | 14.786 | 8 | −271.92970 | −0.034 | 0.0064 |
| VASP | r2scan+rvv10 | 600 | V2Pb3O8 | 14.786 | 37 | −271.92778 | −0.035 | 0.0072 |
| VASP | r2scan+rvv10 (spin) | 500 | Sr3V2O8 | 14.148 | 7 | −177.67875 |  | 0.4147 |
| VASP | r2scan+rvv10 | 600 | Sr3V2O8 | 13.859 | 5 | −177.75189 | −0.028 | 0.0281 |
| VASP | r2scan+rvv10 | 600 | Sr3V2O8 | 13.859 | 20 | −177.75164 | −0.051 | 0.0297 |
| VASP | r2scan+rvv10 (spin) | 500 | O22V12Ba2 | 10.748 | 8 | −473.56283 |  | 0.3233 |
| VASP | r2scan+rvv10 (spin) | 600 | O22V12Ba2 | 10.634 | 8 | −473.81120 | −0.112 | 0.0320 |
| VASP | r2scan+rvv10 | 500 | O22V12Ba2 | 10.634 | 10 | −466.65548 |  | 1.3145 |
| VASP | r2scan+rvv10 (spin) | 500 | O22V12Ba2 | 10.634 | 10 | −473.61822 |  | 0.0394 |
| VASP | r2scan+rvv10 (spin) | 500 | O22V12Ba2 | 10.634 | 10 | −472.14618 |  | 0.5922 |
| VASP | r2scan+rvv10 (spin) | 500 | O22V12Ba2 | 10.634 | 10 | −473.13135 |  | 0.3203 |
| VASP | r2scan+rvv10 (spin) | 500 | O22V12Ba2 | 10.634 | 10 | −471.90135 |  | 0.4005 |
| VASP | r2scan+rvv10 (spin) | 500 | O22V12Ba2 | 10.634 | 10 | −473.27212 |  | 0.6975 |
| VASP | r2scan+rvv10 (spin) | 500 | O22V12Ba2 | 10.634 | 18 | −473.22881 |  | 0.5338 |
| VASP | r2scan+rvv10 (spin) | 600 | O22V12Ba2 | 10.634 | 16 | −473.80839 | −0.024 | 0.0440 |
| VASP | r2scan+rvv10 (spin) | 500 | V4Pb6O16 | 15.502 | 8 | −543.63803 |  | 0.3884 |
| VASP | r2scan+rvv10 | 600 | V4Pb6O16 | 15.112 | 6 | −543.79064 | −0.013 | 0.0217 |
| VASP | r2scan+rvv10 | 600 | V4Pb6O16 | 15.112 | 22 | −543.79051 | −0.052 | 0.0232 |
| VASP | r2scan+rvv10 (spin) | 500 | Sr1V1O3 | 11.276 | 10 | −68.23740 |  | 0.0000 |
| VASP | r2scan+rvv10 (spin) | 600 | Sr1V1O3 | 11.243 | 14 | −68.24264 | −0.037 | 0.0000 |
| VASP | r2scan+rvv10 | 500 | Sr1V1O3 | 11.243 | 19 | −68.16567 |  | 0.0000 |
| VASP | r2scan+rvv10 (spin) | 500 | Sr1V1O3 | 11.243 | 19 | −68.22754 |  | 0.0000 |
| VASP | r2scan+rvv10 (spin) | 500 | Sr2V2O6 | 11.243 | 11 | −136.33177 |  | 0.0000 |
| VASP | r2scan+rvv10 (spin) | 500 | Sr2V2O6 | 11.243 | 24 | −136.42579 |  | 0.0000 |
| VASP | r2scan+rvv10 (spin) | 600 | Sr1V1O3 | 11.243 | 44 | −68.24290 | −0.013 | 0.0000 |
| VASP | r2scan+rvv10 (spin) | 500 | Ba6V8Pb2O28 | 16.787 | 5 | −689.26571 |  | 0.5474 |
| VASP | r2scan+rvv10 | 600 | Ba6V8Pb2O28 | 15.730 | 5 | −689.97032 | −0.018 | 0.0164 |
| VASP | r2scan+rvv10 | 600 | Ba6V8Pb2O28 | 15.730 | 18 | −689.96940 | −0.032 | 0.0159 |
| VASP | r2scan+rvv10 (spin) | 500 | Pt2Pb2 | 22.504 | 15 | −214.39998 |  | 0.0000 |
| VASP | r2scan+rvv10 | 600 | Pt2Pb2 | 21.994 | 15 | −214.43581 | −0.020 | 0.0000 |
| VASP | r2scan+rvv10 (spin) | 500 | Pt2Pb2 | 21.994 | 40 | −214.39639 |  | 0.0000 |
| VASP | r2scan+rvv10 | 500 | Pt2Pb2 | 21.994 | 40 | −214.39640 |  | 0.0000 |
| VASP | r2scan+rvv10 | 600 | Pt2Pb2 | 21.994 | 120 | −214.38439 | 0.142 | 0.0000 |
| VASP | r2scan+rvv10 (spin) | 500 | Sr8V8O28 | 14.897 | 6 | −579.30892 |  | 0.5334 |
| VASP | r2scan+rvv10 | 600 | Sr8V8O28 | 14.236 | 5 | −579.74886 | −0.016 | 0.0203 |
| VASP | r2scan+rvv10 | 600 | Sr8V8O28 | 14.236 | 19 | −579.75061 | 0.013 | 0.0195 |
| VASP | r2scan+rvv10 (spin) | 500 | Ba8V8O28 | 16.836 | 5 | −642.25618 |  | 0.5718 |
| VASP | r2scan+rvv10 | 600 | Ba8V8O28 | 15.979 | 5 | −642.77324 | 0.018 | 0.0155 |
| VASP | r2scan+rvv10 | 600 | Ba8V8O28 | 15.979 | 18 | −642.77286 | 0.002 | 0.0138 |
| VASP | r2scan+rvv10 (spin) | 500 | V8Pb8O28 | 15.303 | 6 | −830.08111 |  | 0.4393 |
| VASP | r2scan+rvv10 | 600 | V8Pb8O28 | 14.613 | 4 | −830.54985 | −0.020 | 0.0261 |
| VASP | r2scan+rvv10 | 600 | V8Pb8O28 | 14.613 | 14 | −830.54982 | −0.012 | 0.0266 |
| VASP | r2scan+rvv10 (spin) | 500 | Sr2V4O10 | 13.402 | 10 | −207.16008 |  | 0.5706 |
| VASP | r2scan+rvv10 (spin) | 600 | Sr2V4O10 | 13.048 | 8 | −207.26617 | −0.047 | 0.0215 |
| VASP | r2scan+rvv10 | 500 | Sr2V4O10 | 13.048 | 10 | −205.44477 |  | 1.2901 |
| VASP | r2scan+rvv10 (spin) | 500 | Sr2V4O10 | 13.048 | 10 | −207.20461 |  | 0.0231 |
| VASP | r2scan+rvv10 (spin) | 500 | Sr2V4O10 | 13.048 | 10 | −207.14366 |  | 0.0939 |
| VASP | r2scan+rvv10 (spin) | 500 | Sr2V4O10 | 13.048 | 10 | −207.28656 |  | 0.2092 |
| VASP | r2scan+rvv10 (spin) | 500 | Sr4V8O20 | 13.048 | 7 | −414.36300 |  | 0.1287 |
| VASP | r2scan+rvv10 (spin) | 500 | Sr4V8O20 | 13.048 | 8 | −414.57230 |  | 0.2099 |
| VASP | r2scan+rvv10 (spin) | 500 | Sr2V4O10 | 13.048 | 12 | −207.20474 |  | 0.0224 |
| VASP | r2scan+rvv10 (spin) | 600 | Sr2V4O10 | 12.957 | 8 | −207.35867 | 0.093 | 0.0294 |
